# Local structure and the atoms' vibrations: Ti2Si3Se9O, polymorph S2

The nominal charges in Ti2Si3Se9O are Ti +4, Si +4, Se -2 and O -2.

Local structure and the atoms' vibrations of polymorph S2: near contacts, from the learned potential's harmonic phonons
| Pair | Contacts in the primitive cell | Mean length (Å) | Static variance (Å²) | Thermal σ² at 20 K (Å²) | At 300 K | Range of lengths (Å) | Range of σ² at 300 K |
| --- | --- | --- | --- | --- | --- | --- | --- |
| Si–O | 6 | 1.630 | 0.0003 | 0.0018 | 0.0020 | 1.608 to 1.661 | 0.0018 to 0.0022 |
| Si–Se | 30 | 2.278 | 0.0008 | 0.0020 | 0.0030 | 2.227 to 2.320 | 0.0026 to 0.0033 |
| Ti–Se | 36 | 2.577 | 0.0224 | 0.0026 | 0.0063 | 2.351 to 2.948 | 0.0029 to 0.0147 |

The atoms' vibrations in S2, where β is the reduced partition function ratio for a nominal isotope one unit heavier than the element's mean mass
| Element | Kinetic energy at 300 K (meV) | Mean force constant (N/m) | 1000 ln β per mass unit at 300 K | At 600 K |
| --- | --- | --- | --- | --- |
| O | 59.73 | 341 | 47.68 | 14.16 |
| Si | 51.98 | 329 | 17.56 | 4.76 |
| Ti | 43.23 | 174 | 3.52 | 0.90 |
| Se | 40.96 | 141 | 1.05 | 0.27 |

Limits and warnings
The motion is harmonic, so the peaks are symmetric. These values have no error bar of their own. In a shaken cell the potential's harmonic forces are 1.02 times r²SCAN+rVV10's, and σ² goes as the inverse square root of that ratio when cold and as its inverse when hot.
No separate long-range electric term is added to the phonons, so the splitting of longitudinal from transverse optical modes is missing at Γ and rough near it.

Wall time and hardware
The phonons, the pair distributions and the neutron spectra together, in the learned potential, for S2 (45 atoms in the cell): 51 s on one H100 and 20 CPU cores, both shared with up to five other calculations.
